# Adsorption by DFT for F1-1: KRbV3AgO9

Its self-consistent runs, the preliminary ones and those for corrections included. Energies and band edges depend on the cutoff and k-points, and different programs and functionals share no zero. A gap that is reported also takes in k-points off these meshes
| Program | Functional | Cutoff (eV) | Cell | Å³/atom | k-points | Energy (eV) | Band edges on its mesh (eV) | Pressure (GPa) | Largest force (eV/Å) |
| --- | --- | --- | --- | --- | --- | --- | --- | --- | --- |
| Our DFT code | r2scan+rvv10 | 500 | Rb4K4Ag4V12O36 | 15.633 | 6 | −105180.61372 | 5.2575 7.4076 | −0.054 | 0.0848 |
| Our DFT code | r2scan+rvv10 | 500 | Rb4K4Ag4V12O36 | 15.626 | 6 | −105180.61521 | 5.2517 7.4112 | −0.005 | 0.0039 |
| Our DFT code | r2scan+rvv10 | 500 | Rb4K4Ag4V12O36 | 15.626 | 17 | −105180.61514 | 5.2568 7.4112 | −0.005 | 0.0039 |
| Our DFT code | r2scan+rvv10 | 500 | O36K4Ag4V12Rb4 | 48.494 | 4 | −105174.19090 | −2.5739 −0.1294 | −0.343 | 0.4997 |
| Our DFT code | r2scan+rvv10 | 500 | O36K4Ag4V12Rb4 | 48.494 | 4 | −105174.27536 | −2.5501 −0.1690 | −0.374 | 0.5870 |
| Our DFT code | r2scan+rvv10 | 500 | O37K4Ag4V12Rb4 | 47.699 | 4 | −105739.36619 | −2.3283 −0.3836 | −0.371 | 0.5980 |
| Our DFT code | r2scan+rvv10 (spin) | 500 | O37K4Ag4V12Rb4 | 47.699 | 4 | −105739.36619 | −2.3283 −0.3836 | −0.371 | 0.5980 |
| Our DFT code | r2scan+rvv10 | 500 | O37K4Ag4V12Rb4 | 47.699 | 4 | −105739.36584 | −2.3343 −0.3916 | −0.378 | 0.5830 |
| Our DFT code | r2scan+rvv10 (spin) | 500 | O37K4Ag4V12Rb4 | 47.699 | 4 | −105739.36584 | −2.3342 −0.3916 | −0.378 | 0.5830 |
| Our DFT code | r2scan+rvv10 | 500 | O37K4Ag4V12Rb4 | 47.699 | 4 | −105739.32904 | −2.0039 −0.2438 | −0.340 | 0.5450 |
| Our DFT code | r2scan+rvv10 (spin) | 500 | O37K4Ag4V12Rb4 | 47.699 | 4 | −105739.32904 | −2.0038 −0.2437 | −0.340 | 0.5450 |
| Our DFT code | r2scan+rvv10 | 500 | O37K4Ag4V12Rb4 | 47.699 | 4 | −105739.33162 | −2.0099 −0.2482 | −0.347 | 0.5551 |
| Our DFT code | r2scan+rvv10 (spin) | 500 | O37K4Ag4V12Rb4 | 47.699 | 4 | −105739.33162 | −2.0099 −0.2482 | −0.347 | 0.5551 |
| Our DFT code | r2scan+rvv10 | 500 | O37K4Ag4V12Rb4 | 47.699 | 4 | −105739.24305 | −2.2806 −0.3927 | −0.351 | 0.6542 |
| Our DFT code | r2scan+rvv10 (spin) | 500 | O37K4Ag4V12Rb4 | 47.699 | 4 | −105739.24305 | −2.2806 −0.3927 | −0.351 | 0.6542 |
| Our DFT code | r2scan+rvv10 | 500 | O37K4Ag4V12Rb4 | 47.699 | 4 | −105739.37447 | −2.4064 −0.4111 | −0.360 | 0.5870 |
| Our DFT code | r2scan+rvv10 | 500 | O37K4Ag4V12Rb4 | 47.699 | 4 | −105739.37395 | −2.4017 −0.4075 | −0.360 | 0.5960 |
| Our DFT code | r2scan+rvv10 | 500 | O37K4Ag4V12Rb4 | 47.699 | 4 | −105739.34799 | −2.0943 −0.2886 | −0.350 | 0.5556 |
| Our DFT code | r2scan+rvv10 | 500 | O37K4Ag4V12Rb4 | 47.699 | 4 | −105739.34776 | −2.0860 −0.2834 | −0.349 | 0.5578 |
| Our DFT code | r2scan+rvv10 | 500 | O37K4Ag4V12Rb4 | 47.699 | 4 | −105739.25592 | −2.3677 −0.4026 | −0.342 | 0.6358 |
| Our DFT code | r2scan+rvv10 | 500 | O37K4Ag4V12Rb4 | 47.699 | 5 | −105739.37418 | −2.4065 −0.4112 | −0.360 | 0.5870 |
| Our DFT code | r2scan+rvv10 | 500 | O37K4Ag4V12Rb4 | 47.699 | 5 | −105739.37366 | −2.4018 −0.4075 | −0.360 | 0.5960 |
| Our DFT code | r2scan+rvv10 | 500 | O37K4Ag4V12Rb4 | 47.699 | 5 | −105739.34771 | −2.0957 −0.2887 | −0.350 | 0.5555 |
| Our DFT code | r2scan+rvv10 | 500 | O37K4Ag4V12Rb4 | 47.699 | 5 | −105739.34748 | −2.0873 −0.2835 | −0.349 | 0.5578 |
| Our DFT code | r2scan+rvv10 | 500 | O36K4Ag4V12Rb4 | 48.494 | 5 | −105174.27508 | −2.5524 −0.1690 | −0.374 | 0.5870 |
| Our DFT code | r2scan+rvv10 | 500 | O36K4Ag4V12Rb4 | 48.494 | 4 | −105174.27515 | −2.5499 −0.1691 | −0.376 | 0.5864 |
| Our DFT code | r2scan+rvv10 (spin) | 500 | O1 | 1950.000 | 1 | −562.78598 | −7.8104 −5.3758 | 0.000 | 0.0000 |
| Our DFT code | r2scan+rvv10 (spin) | 500 | O38K4Ag4V12Rb4H1 | 46.185 | 4 | −106322.21086 | −2.2971 −1.0617 | −0.235 | 0.6880 |
| Our DFT code | r2scan+rvv10 (spin) | 500 | O38K4Ag4V12Rb4H1 | 46.185 | 4 | −106322.08825 | −2.1235 −0.7997 | −0.259 | 1.0358 |
| Our DFT code | r2scan+rvv10 (spin) | 500 | O38K4Ag4V12Rb4H1 | 46.185 | 4 | −106322.21945 | −2.1157 −0.9167 | −0.285 | 0.6776 |
| Our DFT code | r2scan+rvv10 (spin) | 500 | O38K4Ag4V12Rb4H1 | 46.185 | 4 | −106322.21945 | −2.1157 −0.9167 | −0.285 | 0.6777 |
| Our DFT code | r2scan+rvv10 (spin) | 500 | O38K4Ag4V12Rb4H1 | 46.185 | 4 | −106322.30368 | −2.4551 −1.0255 | −0.336 | 0.5452 |
| Our DFT code | r2scan+rvv10 (spin) | 500 | O38K4Ag4V12Rb4H1 | 46.185 | 4 | −106322.28193 | −2.2803 −0.9304 | −0.337 | 0.6078 |
| Our DFT code | r2scan+rvv10 (spin) | 500 | O38K4Ag4V12Rb4H1 | 46.185 | 4 | −106322.32026 | −2.2709 −0.9416 | −0.309 | 0.5723 |
| Our DFT code | r2scan+rvv10 (spin) | 500 | O38K4Ag4V12Rb4H1 | 46.185 | 5 | −106322.31996 | −2.2710 −0.9415 | −0.309 | 0.5723 |
| Our DFT code | r2scan+rvv10 (spin) | 500 | O38K4Ag4V12Rb4H1 | 46.185 | 5 | −106322.28163 | −2.2804 −0.9298 | −0.337 | 0.6078 |
| Our DFT code | r2scan+rvv10 | 500 | O1H2 | 650.000 | 1 | −599.93122 | −7.5152 −0.2824 | −0.000 | 0.0027 |
| Our DFT code | r2scan+rvv10 | 500 | H2 | 975.000 | 1 | −31.80139 | −10.7587 0.1264 | 0.000 | 0.0089 |
